# A pull to the peak of the stress for S52: Sn5PbCO4

Its self-consistent runs, the preliminary ones and those for corrections included. Energies and band edges depend on the cutoff and k-points, and different programs and functionals share no zero
| Program | Functional | Cutoff (eV) | Cell | Å³/atom | k-points | Energy (eV) | Pressure (GPa) | Largest force (eV/Å) |
| --- | --- | --- | --- | --- | --- | --- | --- | --- |
| Our DFT code | r2scan+rvv10 | 500 | Pb4Sn20C4O16 | 21.281 | 26 | −178495.96953 | −0.000 | 0.0083 |
| Our DFT code | r2scan+rvv10 | 500 | Pb4Sn20C4O16 | 21.280 | 26 | −178495.96962 | −0.001 | 0.0019 |
| Our DFT code | r2scan+rvv10 | 500 | Pb4Sn20C4O16 | 21.320 | 55 | −178495.91208 | 0.003 | 0.0088 |
| Our DFT code | r2scan+rvv10 | 500 | Pb4Sn20C4O16 | 21.413 | 46 | −178495.91701 | −0.206 | 0.0010 |
| Our DFT code | r2scan+rvv10 | 500 | Pb4Sn20C4O16 | 21.628 | 46 | −178495.90098 | −0.409 | 0.0019 |
| Our DFT code | r2scan+rvv10 | 500 | Pb4Sn20C4O16 | 21.628 | 46 | −178495.90642 | −0.381 | 0.0014 |
| Our DFT code | r2scan+rvv10 | 500 | Pb4Sn20C4O16 | 21.412 | 46 | −178495.91362 | −0.201 | 0.0021 |
| Our DFT code | r2scan+rvv10 | 500 | Pb4Sn20C4O16 | 21.412 | 46 | −178495.91337 | −0.179 | 0.0026 |
| Our DFT code | r2scan+rvv10 | 500 | Pb4Sn20C4O16 | 21.412 | 46 | −178495.90682 | −0.258 | 0.0008 |
| Our DFT code | r2scan+rvv10 | 500 | Pb4Sn20C4O16 | 21.373 | 46 | −178495.91976 | −0.144 | 0.0011 |
| Our DFT code | r2scan+rvv10 | 500 | Pb4Sn20C4O16 | 21.359 | 46 | −178495.91951 | −0.138 | 0.0011 |
| Our DFT code | r2scan+rvv10 | 500 | Pb4Sn20C4O16 | 21.372 | 46 | −178495.91992 | −0.149 | 0.0016 |
| Our DFT code | r2scan+rvv10 | 500 | Pb4Sn20C4O16 | 21.510 | 46 | −178495.71614 | −0.505 | 0.0014 |
| Our DFT code | r2scan+rvv10 | 500 | Pb4Sn20C4O16 | 21.589 | 46 | −178495.72451 | −0.594 | 0.0009 |
| Our DFT code | r2scan+rvv10 | 500 | Pb4Sn20C4O16 | 21.584 | 46 | −178495.72510 | −0.586 | 0.0028 |
| Our DFT code | r2scan+rvv10 | 500 | Pb4Sn20C4O16 | 21.834 | 46 | −178495.20926 | −0.855 | 0.0015 |
| Our DFT code | r2scan+rvv10 | 500 | Pb4Sn20C4O16 | 21.897 | 46 | −178495.21760 | −0.888 | 0.0012 |
| Our DFT code | r2scan+rvv10 | 500 | Pb4Sn20C4O16 | 21.900 | 46 | −178495.21792 | −0.888 | 0.0018 |
| Our DFT code | r2scan+rvv10 | 500 | Pb4Sn20C4O16 | 22.179 | 46 | −178494.55303 | −1.141 | 0.0009 |
| Our DFT code | r2scan+rvv10 | 500 | Pb4Sn20C4O16 | 22.031 | 46 | −178494.57001 | −1.027 | 0.0013 |
| Our DFT code | r2scan+rvv10 | 500 | Pb4Sn20C4O16 | 22.009 | 46 | −178494.57047 | −1.016 | 0.0016 |
| Our DFT code | r2scan+rvv10 | 500 | Pb4Sn20C4O16 | 21.937 | 46 | −178494.56980 | −0.976 | 0.0015 |
| Our DFT code | r2scan+rvv10 | 500 | Pb4Sn20C4O16 | 21.925 | 46 | −178494.41372 | −0.976 | 0.0011 |
| Our DFT code | r2scan+rvv10 | 500 | Pb4Sn20C4O16 | 21.394 | 46 | −178494.45918 | −0.351 | 0.0012 |
| Our DFT code | r2scan+rvv10 | 500 | Pb4Sn20C4O16 | 21.288 | 46 | −178494.60847 | −0.372 | 0.0007 |
| Our DFT code | r2scan+rvv10 | 500 | Pb4Sn20C4O16 | 21.533 | 46 | −178494.66332 | −0.729 | 0.0016 |
| Our DFT code | r2scan+rvv10 | 500 | Pb4Sn20C4O16 | 21.560 | 46 | −178494.67661 | −0.745 | 0.0020 |
| Our DFT code | r2scan+rvv10 | 500 | Pb4Sn20C4O16 | 21.533 | 46 | −178494.67881 | −0.718 | 0.0016 |
| Our DFT code | r2scan+rvv10 | 500 | Pb4Sn20C4O16 | 21.924 | 46 | −178494.89736 | −0.943 | 0.0020 |
| Our DFT code | r2scan+rvv10 | 500 | Pb4Sn20C4O16 | 22.008 | 46 | −178494.90114 | −1.008 | 0.0017 |
| Our DFT code | r2scan+rvv10 | 500 | Pb4Sn20C4O16 | 21.937 | 46 | −178494.26688 | −0.928 | 0.0015 |
| Our DFT code | r2scan+rvv10 | 500 | Pb4Sn20C4O16 | 21.819 | 46 | −178494.61432 | −0.826 | 0.0014 |
| Our DFT code | r2scan+rvv10 | 500 | Pb4Sn20C4O16 | 21.285 | 46 | −178494.60611 | −0.137 | 0.0016 |
| Our DFT code | r2scan+rvv10 | 500 | Pb4Sn20C4O16 | 21.289 | 46 | −178494.77146 | −0.272 | 0.0022 |
| Our DFT code | r2scan+rvv10 | 500 | Pb4Sn20C4O16 | 21.431 | 46 | −178494.87177 | −0.527 | 0.0012 |
| Our DFT code | r2scan+rvv10 | 500 | Pb4Sn20C4O16 | 21.493 | 46 | −178494.87811 | −0.580 | 0.0014 |
| Our DFT code | r2scan+rvv10 | 500 | Pb4Sn20C4O16 | 21.467 | 46 | −178494.88026 | −0.551 | 0.0014 |
| Our DFT code | r2scan+rvv10 | 500 | Pb4Sn20C4O16 | 21.472 | 46 | −178494.88078 | −0.566 | 0.0017 |
| Our DFT code | r2scan+rvv10 | 500 | Pb4Sn20C4O16 | 21.955 | 46 | −178495.06419 | −0.959 | 0.0022 |
| Our DFT code | r2scan+rvv10 | 500 | Pb4Sn20C4O16 | 21.974 | 46 | −178494.73247 | −0.969 | 0.0090 |
| Our DFT code | r2scan+rvv10 | 500 | Pb4Sn20C4O16 | 22.021 | 46 | −178494.73388 | −1.005 | 0.0036 |
| Our DFT code | r2scan+rvv10 | 500 | Pb4Sn20C4O16 | 22.055 | 46 | −178494.73397 | −1.027 | 0.0086 |
